# A search for the first reaction for F1-1: K7Na7Tl7Ag7Hg8O18

Its self-consistent runs, the preliminary ones and those for corrections included. Energies and band edges depend on the program, functional, cutoff and k-points. VASP's pressures are less well converged than its energies
| Program | Functional | Cutoff (eV) | Cell | Å³/atom | k-points | Energy (eV) | Pressure (GPa) | Largest force (eV/Å) |
| --- | --- | --- | --- | --- | --- | --- | --- | --- |
| VASP | r2scan+rvv10 (spin) | 500 | Ag6Hg2 | 18.303 | 9 | −209.60367 |  | 0.0257 |
| VASP | r2scan+rvv10 | 600 | Ag6Hg2 | 17.900 | 12 | −210.14718 | 0.044 | 0.0015 |
| VASP | r2scan+rvv10 (spin) | 500 | Ag6Hg2 | 17.900 | 24 | −209.84891 |  | 0.0394 |
| VASP | r2scan+rvv10 | 500 | Ag6Hg2 | 17.900 | 24 | −209.84891 |  | 0.0335 |
| VASP | r2scan+rvv10 | 600 | Ag6Hg2 | 17.900 | 40 | −209.99710 | 0.099 | 0.0469 |
| VASP | r2scan+rvv10 (spin) | 500 | Tl1Hg15 | 27.606 | 6 | −782.81594 |  | 0.0606 |
| VASP | r2scan+rvv10 | 600 | Tl1Hg15 | 25.848 | 8 | −783.14044 | 0.001 | 0.0150 |
| VASP | r2scan+rvv10 (spin) | 500 | Tl1Hg15 | 25.848 | 10 | −783.08924 |  | 0.0207 |
| VASP | r2scan+rvv10 | 500 | Tl1Hg15 | 25.848 | 10 | −783.08923 |  | 0.0210 |
| VASP | r2scan+rvv10 | 600 | Tl1Hg15 | 25.848 | 21 | −783.16086 | −0.036 | 0.0274 |
| VASP | r2scan+rvv10 (spin) | 500 | K2Hg1O2 | 21.337 | 12 | −82.66192 |  | 0.1277 |
| VASP | r2scan+rvv10 | 600 | K2Hg1O2 | 20.625 | 8 | −82.68436 | 0.037 | 0.0053 |
| VASP | r2scan+rvv10 | 600 | K2Hg1O2 | 20.625 | 30 | −82.68545 | 0.046 | 0.0043 |
| VASP | r2scan+rvv10 (spin) | 500 | Na2Hg1O2 | 15.313 | 12 | −73.00563 |  | 0.1252 |
| VASP | r2scan+rvv10 | 600 | Na2Hg1O2 | 14.838 | 12 | −73.02778 | 0.031 | 0.0040 |
| VASP | r2scan+rvv10 | 600 | Na2Hg1O2 | 14.838 | 30 | −73.02531 | 0.195 | 0.0039 |
| VASP | r2scan+rvv10 (spin) | 500 | K2Tl2O2 | 23.227 | 13 | −139.82937 |  | 0.0550 |
| VASP | r2scan+rvv10 | 600 | K2Tl2O2 | 22.720 | 9 | −139.84174 | 0.015 | 0.0105 |
| VASP | r2scan+rvv10 | 600 | K2Tl2O2 | 22.720 | 50 | −139.83943 | 0.024 | 0.0108 |
| VASP | r2scan+rvv10 (spin) | 500 | Na1Tl1O2 | 13.390 | 16 | −72.49632 |  | 0.0264 |
| VASP | r2scan+rvv10 | 600 | Na1Tl1O2 | 13.206 | 10 | −72.49499 | 0.092 | 0.0036 |
| VASP | r2scan+rvv10 | 600 | Na1Tl1O2 | 13.206 | 48 | −72.49741 | 0.094 | 0.0054 |
| VASP | r2scan+rvv10 | 600 | C1O2 | 650.000 | 1 | −25.19194 | −0.000 | 0.0065 |
| VASP | r2scan+rvv10 | 600 | C1O2 | 650.000 | 1 | −25.19194 | −0.000 | 0.0066 |
| VASP | r2scan+rvv10 (spin) | 500 | C4O8 | 17.268 | 4 | −101.83379 |  | 0.3835 |
| VASP | r2scan+rvv10 | 600 | C4O8 | 13.412 | 4 | −102.13508 | −0.073 | 0.0234 |
| VASP | r2scan+rvv10 | 600 | C4O8 | 13.446 | 4 | −102.13466 | −0.009 | 0.0006 |
| VASP | r2scan+rvv10 | 600 | C4O8 | 13.446 | 15 | −102.13500 | −0.185 | 0.0004 |
| VASP | r2scan+rvv10 (spin) | 500 | C4O8 | 14.733 | 6 | −102.00402 |  | 0.3249 |
| VASP | r2scan+rvv10 | 600 | C4O8 | 13.441 | 4 | −102.13432 | −0.039 | 0.0099 |
| VASP | r2scan+rvv10 | 600 | C4O8 | 13.441 | 15 | −102.13514 | −0.208 | 0.0097 |
| VASP | r2scan+rvv10 (spin) | 500 | C2O4 | 14.759 | 18 | −50.96311 |  | 0.3321 |
| VASP | r2scan+rvv10 | 600 | C2O4 | 13.429 | 15 | −51.01568 | −0.078 | 0.0307 |
| VASP | r2scan+rvv10 | 600 | C2O4 | 13.429 | 60 | −51.01582 | −0.233 | 0.0301 |
| VASP | r2scan+rvv10 (spin) | 500 | K8C4O12 | 15.698 | 9 | −220.69154 |  | 0.1273 |
| VASP | r2scan+rvv10 | 600 | K8C4O12 | 14.992 | 6 | −220.81850 | 0.070 | 0.0167 |
| VASP | r2scan+rvv10 | 600 | K8C4O12 | 14.992 | 24 | −220.81912 | −0.020 | 0.0177 |
| VASP | r2scan+rvv10 (spin) | 500 | Ag8Hg3 | 18.449 | 12 | −296.10036 |  | 0.0938 |
| VASP | r2scan+rvv10 | 600 | Ag8Hg3 | 17.993 | 18 | −296.23884 | −0.061 | 0.0086 |
| VASP | r2scan+rvv10 (spin) | 500 | Ag8Hg3 | 17.993 | 41 | −295.89244 |  | 0.0794 |
| VASP | r2scan+rvv10 | 500 | Ag8Hg3 | 17.993 | 41 | −295.89244 |  | 0.0801 |
| VASP | r2scan+rvv10 | 600 | Ag8Hg3 | 17.993 | 69 | −296.16126 | 0.292 | 0.0738 |
| VASP | r2scan+rvv10 | 600 | Ag8Hg3 | 18.044 | 69 | −296.21782 | −0.018 | 0.0025 |
| VASP | r2scan+rvv10 (spin) | 500 | Tl1Hg11 | 27.246 | 8 | −588.10978 |  | 0.0980 |
| VASP | r2scan+rvv10 | 600 | Tl1Hg11 | 25.816 | 10 | −588.23646 | −0.080 | 0.0072 |
| VASP | r2scan+rvv10 (spin) | 500 | Tl1Hg11 | 25.816 | 21 | −588.46653 |  | 0.0778 |
| VASP | r2scan+rvv10 | 500 | Tl1Hg11 | 25.816 | 21 | −588.46653 |  | 0.0809 |
| VASP | r2scan+rvv10 | 600 | Tl1Hg11 | 25.816 | 31 | −588.36581 | −0.330 | 0.0735 |
| VASP | r2scan+rvv10 (spin) | 500 | K1Tl1O2 | 15.707 | 12 | −77.26688 |  | 0.0222 |
| VASP | r2scan+rvv10 | 600 | K1Tl1O2 | 15.487 | 8 | −77.26714 | 0.047 | 0.0020 |
| VASP | r2scan+rvv10 | 600 | K1Tl1O2 | 15.487 | 49 | −77.26908 | 0.058 | 0.0032 |
| VASP | r2scan+rvv10 (spin) | 500 | Ag4Hg1 | 18.189 | 11 | −123.69306 |  | 0.0920 |
| VASP | r2scan+rvv10 | 600 | Ag4Hg1 | 17.770 | 18 | −123.72360 | 0.009 | 0.0055 |
| VASP | r2scan+rvv10 (spin) | 500 | Ag4Hg1 | 17.770 | 42 | −123.62653 |  | 0.0154 |
| VASP | r2scan+rvv10 | 500 | Ag4Hg1 | 17.770 | 42 | −123.62653 |  | 0.0163 |
| VASP | r2scan+rvv10 | 600 | Ag4Hg1 | 17.770 | 75 | −123.74659 | −0.081 | 0.0126 |
| VASP | r2scan+rvv10 (spin) | 500 | Hg10Tl1 | 27.372 | 7 | −539.46609 |  | 0.0486 |
| VASP | r2scan+rvv10 | 600 | Hg10Tl1 | 25.169 | 13 | −539.89013 | −0.058 | 0.0093 |
| VASP | r2scan+rvv10 (spin) | 500 | Hg10Tl1 | 25.169 | 31 | −539.56125 |  | 0.0322 |
| VASP | r2scan+rvv10 | 500 | Hg10Tl1 | 25.169 | 31 | −539.56126 |  | 0.0319 |
| VASP | r2scan+rvv10 | 600 | Hg10Tl1 | 25.169 | 50 | −539.65016 | 0.490 | 0.0301 |
| VASP | r2scan+rvv10 | 600 | Hg10Tl1 | 25.392 | 50 | −539.68612 | 0.013 | 0.0091 |
